# The study of a defect in HSE06 for F1-1: Si4SnPbO12

Its self-consistent runs, the preliminary ones and those for corrections included. Energies and band edges depend on the cutoff and k-points, and different programs and functionals share no zero. A gap that is reported also takes in k-points off these meshes
| Program | Functional | Cutoff (eV) | Cell | Å³/atom | k-points | Energy (eV) | Band edges on its mesh (eV) | Pressure (GPa) | Largest force (eV/Å) |
| --- | --- | --- | --- | --- | --- | --- | --- | --- | --- |
| Our DFT code | r2scan+rvv10 | 500 | Pb1Sn1Si4O12 | 9.348 | 12 | −27341.16239 | 9.0552 11.3514 | −0.421 | 0.0342 |
| Our DFT code | r2scan+rvv10 | 500 | Pb1Sn1Si4O12 | 9.333 | 12 | −27341.16291 | 9.0797 11.3997 | 0.007 | 0.0021 |
| Our DFT code | r2scan+rvv10 | 500 | Pb1Sn1Si4O12 | 9.333 | 40 | −27341.16310 | 9.0902 11.3999 | 0.009 | 0.0018 |
| Our DFT code | r2scan (the frozen core as stored) | 500 | Pb1Sn1Si4O12 | 9.333 | 12 | −27350.92444 | 9.0860 11.4091 | 1.241 | 0.0558 |
| Our DFT code | r2scan (the frozen core as stored) | 500 | Pb1Sn1Si4O12 | 9.333 | 40 | −27350.92463 | 9.0964 11.4091 | 1.244 | 0.0560 |
| Our DFT code | r2scan (the frozen core as stored) | 500 | Pb1Sn1Si4O12 | 9.333 | 40 | −27350.92463 | 9.0964 11.4091 |  |  |
| Our DFT code | hse06 (the frozen core as stored) | 500 | Pb1Sn1Si4O12 | 9.333 | 12 | −27300.48959 | 8.1972 11.6297 |  |  |
| Our DFT code | r2scan (the frozen core as stored) | 500 | Pb1Sn1Si4O12 | 9.333 | 24 | −27350.92460 | 9.0934 11.4091 | 1.243 | 0.0560 |
| VASP | r2scan | 420 | Pb1Sn1Si4O12 | 9.333 | 24 | −231.53957 |  | −1.467 | 0.0549 |
| VASP | r2scan+rvv10 | 420 | Pb1Sn1Si4O12 | 9.333 | 24 | −228.82442 |  | −2.792 | 0.0219 |
| Our DFT code | r2scan | 500 | Pb1Sn1Si4O12 | 9.333 | 12 | −27350.96491 | 9.0898 11.4160 | 1.431 | 0.0331 |
| Our DFT code | r2scan | 500 | Pb1Sn1Si4O12 | 9.333 | 40 | −27350.96509 | 9.1001 11.4161 | 1.433 | 0.0333 |
| Our DFT code | r2scan | 500 | Pb1Sn1Si4O12 | 9.333 | 12 | −27350.96491 | 9.0898 11.4161 |  |  |
| Our DFT code | r2scan | 500 | Pb1Sn1Si4O12 | 9.333 | 17 | −27350.96502 | 9.0970 11.4160 |  |  |

Its other runs
| Program | Run | Functional | Cutoff or basis | Atoms | k-mesh | Charge | Energy (eV) | Levels round the gap (eV) |
| --- | --- | --- | --- | --- | --- | --- | --- | --- |
| VASP | supercell | pbesol | 300 eV | 126 | one point |  | −945.18202 | 6.001 6.010 8.196 8.370 |
| VASP | supercell | pbesol | 300 eV | 126 | one point | -1 | −944.36039 | 5.963 6.066 8.150 8.334 |
| VASP | supercell | pbesol | 300 eV | 126 | one point | +1 | −956.31463 | 5.890 5.899 5.928 8.145 |
| VASP | supercell | pbesol | 300 eV | 126 | one point | +1 | −956.31376 | 5.890 5.901 5.927 8.146 |
| VASP | supercell | pbesol | 300 eV | 126 | one point | +1 | −956.31414 | 5.891 5.900 5.928 8.146 |
| VASP | supercell | pbesol | 300 eV | 126 | one point |  | −950.39862 | 5.910 5.924 8.143 8.307; 5.924 5.940 6.009 8.152 |
| VASP | supercell | pbesol | 300 eV | 126 | one point |  | −950.39825 | 5.910 5.924 8.140 8.305; 5.924 5.941 6.012 8.150 |
| VASP | supercell | r2scan+rvv10 | 420 eV | 126 | one point |  | −1601.74466 | 6.064 6.082 8.809 9.001 |
| VASP | supercell | r2scan+rvv10 | 420 eV | 126 | one point | -1 | −1585.32608 | 5.970 6.074 8.714 8.912 |
| VASP | supercell | r2scan+rvv10 | 420 eV | 126 | one point | +1 | −1597.32214 | 5.904 5.915 5.950 8.702 |
| VASP | supercell | r2scan+rvv10 | 420 eV | 126 | one point |  | −1591.40069 | 5.910 5.936 8.705 8.877; 5.942 5.966 6.069 8.716 |
| VASP | supercell distorted for a carrier | pbesol | 300 eV | 126 | one point | -1 | −943.61838 | 6.225 7.174 8.112 8.326 |
| VASP | supercell distorted for a carrier | pbesol | 300 eV | 126 | one point | -1 | −943.62628 | 6.198 7.187 8.114 8.324 |
| VASP | supercell distorted for a carrier | pbesol | 300 eV | 126 | one point | -1 | −943.66452 | 6.187 7.150 8.116 8.329 |
| VASP | supercell distorted for a carrier | r2scan+rvv10 | 420 eV | 126 | one point | -1 | −1584.58096 | 6.232 7.272 8.670 8.891 |
| VASP | supercell | pbesol | 300 eV | 126 | one point | -1 | −944.35959 | 5.964 6.070 8.150 8.335 |
| VASP | supercell | hse06 | 420 eV | 126 | one point |  | −1120.85550 | 5.003 5.046 8.940 9.131; 5.102 5.129 5.556 8.952 |
| VASP | supercell | hse06 | 420 eV | 126 | one point | -1 | −1115.47100 | 5.057 5.180 8.950 9.180 |
| VASP | supercell | hse06 | 420 eV | 126 | one point |  | −1115.36856 | 5.141 5.189 9.043 9.269 |
| VASP | supercell | hse06 | 420 eV | 126 | one point |  | −1121.09023 | 5.041 5.117 8.958 9.165; 5.048 5.123 6.362 8.965 |
